# The study of a defect for F1-1: RbMg2Tl4HgI10

Its self-consistent runs, the preliminary ones and those for corrections included. Energies and band edges depend on the cutoff and k-points, and different programs and functionals share no zero. A gap that is reported also takes in k-points off these meshes
| Program | Functional | Cutoff (eV) | Cell | Å³/atom | k-points | Energy (eV) | Band edges on its mesh (eV) | Pressure (GPa) | Largest force (eV/Å) |
| --- | --- | --- | --- | --- | --- | --- | --- | --- | --- |
| Our DFT code | r2scan+rvv10 | 500 | Rb2Tl8Mg4Hg2I20 | 39.018 | 6 | −284101.50710 | 4.5146 6.9727 | −0.173 | 0.0614 |
| Our DFT code | r2scan+rvv10 | 500 | Rb2Tl8Mg4Hg2I20 | 38.519 | 6 | −284101.53074 | 4.6531 7.0855 | −0.000 | 0.0015 |
| Our DFT code | r2scan+rvv10 | 500 | Rb2Tl8Mg4Hg2I20 | 38.519 | 15 | −284101.53538 | 4.6489 7.1018 | −0.003 | 0.0018 |
| Our DFT code | r2scan (the frozen core as stored) | 500 | Rb2Tl8Mg4Hg2I20 | 38.519 | 6 | −284181.04957 | 4.6737 7.1227 | 0.743 | 0.0311 |
| Our DFT code | r2scan (the frozen core as stored) | 500 | Rb2Tl8Mg4Hg2I20 | 38.519 | 15 | −284181.05397 | 4.6693 7.1381 | 0.740 | 0.0311 |
| Our DFT code | r2scan (the frozen core as stored) | 500 | Rb2Tl8Mg4Hg2I20 | 38.519 | 15 | −284181.05397 | 4.6693 7.1381 |  |  |
| Our DFT code | hse06 (the frozen core as stored) | 500 | Rb2Tl8Mg4Hg2I20 | 38.519 | 3 | −283834.12236 | 4.3835 7.3529 |  |  |
| Our DFT code | r2scan (the frozen core as stored) | 500 | Rb2Tl8Mg4Hg2I20 | 38.519 | 9 | −284181.05382 | 4.6882 7.1703 | 0.740 | 0.0311 |
| VASP | r2scan | 330 | Rb2Tl8Mg4Hg2I20 | 38.519 | 9 | −1094.20495 |  | 0.592 | 0.0997 |
| VASP | r2scan+rvv10 | 330 | Rb2Tl8Mg4Hg2I20 | 38.519 | 9 | −1084.80758 |  | −0.032 | 0.0941 |
| Our DFT code | r2scan | 500 | Rb2Tl8Mg4Hg2I20 | 38.519 | 6 | −284181.10400 | 4.6727 7.1229 | 0.744 | 0.0308 |
| Our DFT code | r2scan | 500 | Rb2Tl8Mg4Hg2I20 | 38.519 | 15 | −284181.10840 | 4.6683 7.1384 | 0.741 | 0.0309 |
| Our DFT code | r2scan | 500 | Rb2Tl8Mg4Hg2I20 | 38.519 | 6 | −284181.10400 | 4.6727 7.1229 |  |  |
| Our DFT code | r2scan | 500 | Rb2Tl8Mg4Hg2I20 | 38.519 | 8 | −284181.10842 | 4.7007 7.1228 |  |  |
| VASP | r2scan+rvv10 | 330 | Hg1 | 26.759 | 231 | −49.05033 |  | −1.577 | 0.0000 |
| VASP | r2scan+rvv10 | 330 | Mg2 | 22.578 | 105 | −8.04209 |  | −0.429 | 0.0000 |
| VASP | r2scan+rvv10 | 330 | Rb1 | 94.471 | 35 | −13.64053 |  | −0.076 | 0.0000 |
| VASP | r2scan+rvv10 | 330 | Tl2 | 30.055 | 95 | −105.62551 |  | −1.501 | 0.0000 |
| Our DFT code | r2scan+rvv10 (spin) | 500 | Hg2I2 | 38.047 | 12 | −42702.27505 | 5.5843 7.7574 | −0.854 | 0.0798 |
| Our DFT code | r2scan+rvv10 | 500 | Hg2I2 | 34.980 | 9 | −42702.30183 | 6.9258 8.6765 | −0.061 | 0.0314 |
| Our DFT code | r2scan+rvv10 | 500 | Hg2I2 | 35.091 | 12 | −42702.31698 | 6.9098 8.6237 | 0.007 | 0.0092 |
| Our DFT code | r2scan+rvv10 | 500 | Hg2I2 | 35.091 | 34 | −42702.31580 | 6.8972 8.6696 | 0.006 | 0.0134 |
| Our DFT code | r2scan+rvv10 (spin) | 500 | Rb4Mg4I12 | 38.089 | 8 | −111149.62383 | 4.1336 7.9823 | −0.388 | 0.0485 |
| Our DFT code | r2scan+rvv10 | 500 | Rb4Mg4I12 | 37.017 | 5 | −111149.66024 | 4.4256 8.3179 | −0.002 | 0.0056 |
| Our DFT code | r2scan+rvv10 | 500 | Rb4Mg4I12 | 37.017 | 18 | −111149.66302 | 4.4254 8.3178 | −0.003 | 0.0056 |
| Our DFT code | r2scan+rvv10 (spin) | 500 | Tl8Mg2I12 | 38.401 | 6 | −185824.90883 | 4.9328 7.3263 | −0.748 | 0.0773 |
| Our DFT code | r2scan+rvv10 | 500 | Tl8Mg2I12 | 36.465 | 4 | −185825.00096 | 5.5769 7.8872 | 0.011 | 0.0099 |
| Our DFT code | r2scan+rvv10 | 500 | Tl8Mg2I12 | 36.473 | 4 | −185825.00115 | 5.5700 7.8800 | −0.007 | 0.0020 |
| Our DFT code | r2scan+rvv10 | 500 | Tl8Mg2I12 | 36.473 | 12 | −185825.04867 | 5.5694 7.8809 | −0.057 | 0.0056 |
| Our DFT code | r2scan+rvv10 (spin) | 500 | Mg1I2 | 36.276 | 24 | −16981.49785 | 3.8416 8.0449 | −0.366 | 0.0538 |
| Our DFT code | r2scan+rvv10 | 500 | Mg1I2 | 34.286 | 12 | −16981.51007 | 4.5950 8.7389 | 0.030 | 0.0130 |
| Our DFT code | r2scan+rvv10 | 500 | Mg1I2 | 34.304 | 12 | −16981.51013 | 4.5790 8.7319 | −0.009 | 0.0040 |
| Our DFT code | r2scan+rvv10 | 500 | Mg1I2 | 34.304 | 56 | −16981.51425 | 4.5775 8.7315 | −0.035 | 0.0019 |
| Our DFT code | r2scan+rvv10 (spin) | 500 | Tl8Hg2I12 | 38.517 | 6 | −209617.24666 | 5.4892 6.9014 | −0.912 | 0.1164 |
| Our DFT code | r2scan+rvv10 | 500 | Tl8Hg2I12 | 36.854 | 6 | −209617.36136 | 6.1204 7.4534 | −0.053 | 0.0308 |
| Our DFT code | r2scan+rvv10 | 500 | Tl8Hg2I12 | 36.708 | 6 | −209617.36345 | 6.1731 7.4847 | −0.002 | 0.0004 |
| Our DFT code | r2scan+rvv10 | 500 | Tl8Hg2I12 | 36.708 | 12 | −209617.36322 | 6.1733 7.4842 | −0.002 | 0.0017 |

Its other runs
| Program | Run | Functional | Cutoff or basis | Atoms | k-mesh | Charge | Energy (eV) | Levels round the gap (eV) |
| --- | --- | --- | --- | --- | --- | --- | --- | --- |
| VASP | supercell | pbesol | 300 eV | 72 | one point |  | −188.99672 | 1.334 1.352 3.691 3.894 |
| VASP | supercell | pbesol | 300 eV | 72 | one point |  | −185.73913 | 1.347 1.361 3.556 3.701 |
| VASP | supercell | pbesol | 300 eV | 72 | one point |  | −185.71629 | 1.346 1.363 3.405 3.707 |
| VASP | supercell | pbesol | 300 eV | 72 | one point | +2 | −188.44688 | 1.299 1.330 1.368 3.556 |
| VASP | supercell | pbesol | 300 eV | 72 | one point | +2 | −188.44391 | 1.294 1.324 1.360 3.553 |
| VASP | supercell | pbesol | 300 eV | 72 | one point | +2 | −188.44980 | 1.299 1.328 1.368 3.564 |
| VASP | supercell | pbesol | 300 eV | 72 | one point | -2 | −180.06149 | 1.537 2.125 3.619 3.841 |
| VASP | supercell | pbesol | 300 eV | 72 | one point | -2 | −180.06202 | 1.506 2.179 3.625 3.842 |
| VASP | supercell | pbesol | 300 eV | 72 | one point | -2 | −179.70020 | 1.589 2.182 3.694 3.800 |
| VASP | supercell | pbesol | 300 eV | 72 | one point | -2 | −179.81597 | 1.576 2.013 3.655 3.780 |
| VASP | supercell | pbesol | 300 eV | 72 | one point | -2 | −179.81330 | 1.571 2.009 3.658 3.779 |
| VASP | supercell | pbesol | 300 eV | 72 | one point | -4 | −173.22298 | 2.190 2.699 3.684 4.252 |
| VASP | supercell | pbesol | 300 eV | 72 | one point | -4 | −173.44521 | 2.341 2.645 3.803 4.254 |
| VASP | supercell | pbesol | 300 eV | 72 | one point | -4 | −173.62976 | 1.857 2.337 3.701 4.273 |
| VASP | supercell | pbesol | 300 eV | 72 | one point | -4 | −173.23446 | 2.149 2.671 3.667 4.243 |
| VASP | supercell | pbesol | 300 eV | 72 | one point | -4 | −173.64076 | 1.997 2.301 3.682 4.217 |
| VASP | supercell | pbesol | 300 eV | 72 | one point |  | −185.73664 | 1.343 1.356 3.548 3.710 |
| VASP | supercell | pbesol | 300 eV | 72 | one point | -3 | −176.68322 | 2.123 3.148 3.769 4.242; 1.579 2.150 3.291 3.780 |
| VASP | supercell | pbesol | 300 eV | 72 | one point | -3 | −176.20913 | 2.159 3.147 3.697 4.277; 1.614 2.162 3.326 3.703 |
| VASP | supercell | pbesol | 300 eV | 72 | one point | -3 | −176.68297 | 2.116 3.130 3.782 4.238; 1.577 2.143 3.274 3.792 |
| VASP | supercell | pbesol | 300 eV | 72 | one point | -1 | −182.43223 | 1.389 3.077 3.674 3.877; 1.363 1.403 3.283 3.676 |
| VASP | supercell | pbesol | 300 eV | 72 | one point | -1 | −182.43842 | 1.404 2.469 3.640 3.841; 1.350 1.417 2.671 3.655 |
| VASP | supercell | pbesol | 300 eV | 72 | one point | -1 | −182.43742 | 1.390 3.031 3.677 3.876; 1.358 1.404 3.237 3.679 |
| VASP | supercell | pbesol | 300 eV | 72 | one point | +1 | −187.09457 | 1.306 1.322 3.550 3.663; 1.318 1.331 1.353 3.556 |
| VASP | supercell | pbesol | 300 eV | 72 | one point | +1 | −187.09451 | 1.305 1.323 3.545 3.660; 1.318 1.329 1.354 3.551 |
| VASP | supercell | r2scan+rvv10 | 330 eV | 72 | one point |  | −2169.63318 | 1.516 1.536 4.126 4.328 |
| VASP | supercell | r2scan+rvv10 | 330 eV | 72 | one point |  | −2212.17549 | 1.530 1.543 3.963 4.176 |
| VASP | supercell | r2scan+rvv10 | 330 eV | 72 | one point | -2 | −2205.63475 | 1.696 2.485 4.084 4.339 |
| VASP | supercell | r2scan+rvv10 | 330 eV | 72 | one point | -4 | −2198.20230 | 2.325 3.073 4.051 4.823 |
| VASP | supercell | r2scan+rvv10 | 330 eV | 72 | one point | -3 | −2201.86411 | 2.442 3.474 4.262 4.785; 1.780 2.488 3.799 4.275 |
| VASP | supercell | r2scan+rvv10 | 330 eV | 72 | one point | -1 | −2208.42381 | 1.584 2.709 4.102 4.318; 1.536 1.599 3.137 4.127 |
